# Isotope shifts of the vibrations: In2Ni3Si3, polymorph S26

The nominal charges in In2Ni3Si3 are In +3, Ni +2 and Si -4.

Settings, polymorph S26 of In2Ni3Si3
Our DFT code, 500 eV, 0 K, no spin or spin–orbit coupling; structure and forces: r²SCAN+rVV10
occupations: Gaussian smearing of 0.1 eV; no gap in r²SCAN+rVV10 on the 9×8×1 k-mesh
not calculated: anharmonicity, mixtures of isotopes

Largest harmonic isotope shift of an unmixed mode for each substitution, polymorph S26 of In2Ni3Si3
isotope  cm⁻¹   symmetry  element's share  shift (cm⁻¹)
³⁰Si     384.9  A         95%              -11.69
⁶²Ni     393.5  A         85%              -7.82
